# Phonons of V3Po4 in DFT: RbVPo3

Calculated with VASP (r²SCAN+rVV10) and phonopy.

## The displacements

| Run | Atom | Displacement (Å) | Energy above the undisplaced cell (meV) | Restoring force over displacement (eV/Å²) | Electronic steps |
| --- | --- | --- | --- | --- | --- |
| 1 | V 1 | 0.0060 −0.0151 −0.0117 | 1.13 | 5.231 | 35 |
| 2 | V 1 | −0.0113 −0.0000 −0.0165 | 1.84 | 5.638 | 39 |
| 3 | V 17 | 0.0060 −0.0151 −0.0117 | 1.19 | 5.733 | 35 |
| 4 | V 17 | −0.0113 −0.0000 −0.0165 | 1.10 | 5.362 | 38 |
| 5 | Po 25 | 0.0060 −0.0151 −0.0117 | 1.30 | 6.279 | 35 |
| 6 | Po 25 | −0.0113 −0.0000 −0.0165 | 1.01 | 5.839 | 35 |
| 7 | Po 41 | 0.0060 −0.0151 −0.0117 | 1.10 | 5.976 | 38 |
| 8 | Po 41 | −0.0113 −0.0000 −0.0165 | 1.29 | 6.519 | 39 |
| 9 | V 1 | −0.0060 0.0151 0.0117 | 1.01 | 5.186 | 39 |
| 10 | V 1 | 0.0113 0.0000 0.0165 | 0.49 | 5.951 | 38 |
| 11 | Po 25 | −0.0060 0.0151 0.0117 | 1.33 | 6.408 | 35 |
| 12 | Po 25 | 0.0113 0.0000 0.0165 | 1.30 | 5.775 | 38 |
| 13 | Po 41 | −0.0060 0.0151 0.0117 | 1.38 | 6.044 | 35 |
| 14 | Po 41 | 0.0113 0.0000 0.0165 | 1.32 | 6.386 | 39 |
| 15 | V 17 | −0.0060 0.0151 0.0117 | 1.19 | 5.730 | 38 |
| 16 | V 17 | 0.0113 0.0000 0.0165 | 1.09 | 5.357 | 35 |

## The run that the report quotes

```
DAV:  29    -0.227713262892E+04   -0.32172E-04   -0.31025E-04 14940   0.295E-02    0.330E-03
DAV:  30    -0.227713264578E+04   -0.16861E-04   -0.17317E-04 14520   0.234E-02    0.239E-03
DAV:  31    -0.227713265632E+04   -0.10534E-04   -0.98377E-05 14250   0.183E-02    0.162E-03
DAV:  32    -0.227713266319E+04   -0.68763E-05   -0.55584E-05 14160   0.151E-02    0.118E-03
DAV:  33    -0.227713266703E+04   -0.38364E-05   -0.31464E-05 14025   0.128E-02    0.740E-04
DAV:  34    -0.227713266906E+04   -0.20336E-05   -0.17917E-05 13845   0.103E-02    0.587E-04
DAV:  35    -0.227713267031E+04   -0.12491E-05   -0.10258E-05 13740   0.906E-03
   1 F= -.22771327E+04 E0= -.22770635E+04  d E =-.138378E+00  mag=    56.4850
```

```
  FREE ENERGIE OF THE ION-ELECTRON SYSTEM (eV)
  ---------------------------------------------------
  free  energy   TOTEN  =     -2277.13267031 eV

  energy  without entropy=    -2276.99429257  energy(sigma->0) =    -2277.06348144
 POSITION                                       TOTAL-FORCE (eV/Angst)
 -----------------------------------------------------------------------------------
     -5.46278    -14.29113    -10.39219         0.019870      0.007355      0.018780
     -5.46278    -10.20795    -10.39219         0.022181      0.001214      0.020160
     -5.46278     -6.12477    -10.39219         0.022181     -0.001214      0.020160
     -5.46278     -2.04159    -10.39219         0.019870     -0.007355      0.018780
     -1.35111     -8.16636     -4.38308         0.022543      0.000000      0.019806
     -1.35111     -4.08318     -4.38308         0.021950      0.000013      0.018838
     -4.58695     -8.16636      1.98158         0.022147      0.000000      0.019786
     -1.35111    -12.24954     -4.38308         0.021950     -0.000013      0.018838
     -3.63638     -8.16636    -13.99980        -0.022627     -0.000000     -0.020498
     -6.87222    -12.24954     -7.63513        -0.023700      0.000522     -0.020856
     -6.87222     -8.16636     -7.63513        -0.021584     -0.000000     -0.042715
     -6.87222     -4.08318     -7.63513        -0.023700     -0.000522     -0.020856
     -2.76056    -10.20795     -1.62602        -0.021644      0.000125     -0.018931
     -2.76056     -6.12477     -1.62602        -0.021644     -0.000125     -0.018931
     -2.76056     -2.04159     -1.62602        -0.022234      0.000086     -0.019891
     -2.76056    -14.29113     -1.62602        -0.022234     -0.000086     -0.019891
     -5.72959    -10.20795     -2.82678        -0.006827      0.020442     -0.019530
     -5.72959     -6.12477     -2.82678        -0.006827     -0.020442     -0.019530
     -2.49375    -10.20795     -9.19144         0.000192      0.000752     -0.000227
     -2.49375     -6.12477     -9.19144         0.000192     -0.000752     -0.000227
     -1.61792     -4.08318      3.18233        -0.000438      0.000570     -0.000366
      1.61792     -8.16636     -3.18233        -0.000247     -0.000000     -0.000192
      1.61792     -4.08318     -3.18233        -0.000438     -0.000570     -0.000366
     -1.61792     -8.16636      3.18233        -0.001088     -0.000000      0.000227
     -6.72000     -8.16636     -4.65864         0.043696      0.000000      0.104282
     -6.70870     -4.08318     -4.64214        -0.006919      0.000919     -0.001576
     -3.47287     -8.16636    -11.00680        -0.007921     -0.000000     -0.001952
     -6.70870    -12.24954     -4.64214        -0.006919     -0.000919     -0.001576
      0.63880    -10.20795     -4.99769        -0.007678     -0.000039     -0.002128
      0.63880     -6.12477     -4.99769        -0.007678      0.000039     -0.002128
     -2.59704    -10.20795      1.36697        -0.007237      0.000112     -0.001771
     -2.59704     -6.12477      1.36697        -0.007237     -0.000112     -0.001771
     -5.62629     -6.12477    -13.38519         0.007530      0.000332      0.001985
     -8.86213    -10.20795     -7.02053         0.000453     -0.008733     -0.006995
     -8.86213     -6.12477     -7.02053         0.000453      0.008733     -0.006995
     -5.62629    -10.20795    -13.38519         0.007530     -0.000332      0.001985
     -4.75047     -8.16636     -1.01142         0.004298      0.000000     -0.004886
     -1.51463    -12.24954     -7.37608         0.005772     -0.001987      0.000367
     -1.51463     -8.16636     -7.37608         0.007468      0.000000      0.002214
     -1.51463     -4.08318     -7.37608         0.005772      0.001987      0.000367
     -4.90089    -14.29113     -7.65179         0.008034     -0.003775     -0.008651
     -4.90089    -10.20795     -7.65179         0.007483     -0.000780     -0.006570
     -4.90089     -6.12477     -7.65179         0.007483      0.000780     -0.006570
     -4.90089     -2.04159     -7.65179         0.008034      0.003775     -0.008651
     -0.78923     -8.16636     -1.64268         0.006415      0.000000     -0.004846
     -0.78923     -4.08318     -1.64268         0.006623      0.000189     -0.005023
     -4.02506     -8.16636      4.72198         0.006307      0.000000     -0.005085
     -0.78923    -12.24954     -1.64268         0.006623     -0.000189     -0.005023
     -4.19827     -8.16636    -16.74020        -0.010635     -0.000000      0.007255
     -7.43411    -12.24954    -10.37554        -0.007813      0.000630      0.005272
     -7.43411     -8.16636    -10.37554        -0.006963     -0.000000      0.001492
     -7.43411     -4.08318    -10.37554        -0.007813     -0.000630      0.005272
     -3.32244    -10.20795     -4.36643        -0.010086      0.002669      0.004530
     -3.32244     -6.12477     -4.36643        -0.010086     -0.002669      0.004530
     -3.32244     -2.04159     -4.36643        -0.006418      0.000171      0.005139
     -3.32244    -14.29113     -4.36643        -0.006418     -0.000171      0.005139
 -----------------------------------------------------------------------------------
    total drift:                               -0.000139     -0.000007      0.001259
```

## Frequencies at the wave vectors that the supercell holds, in THz

(0.500, 0.000, 0.250): 0.80 1.40 1.91 1.92 2.10 2.30 2.30 2.58 2.66 2.73 2.80 2.92 4.73 4.86 5.00 5.20 5.20 5.64 5.77 6.06 6.09

(0.250, 0.500, 0.375): 1.18 1.29 1.52 1.53 1.89 1.93 2.40 2.43 2.70 2.77 2.91 2.92 4.58 4.93 4.99 5.25 5.35 5.35 5.88 6.09 6.29

(0.000, 0.000, 0.500): 1.28 1.48 1.51 1.69 1.83 1.95 2.04 2.35 2.43 2.47 2.49 3.07 4.24 5.01 5.17 5.33 5.34 5.44 5.83 6.24 6.25

(−0.250, 0.500, 0.125): 1.29 1.45 1.64 1.68 1.81 2.01 2.32 2.46 2.57 2.73 2.80 2.85 4.89 5.07 5.12 5.24 5.27 5.34 5.79 6.02 6.21
